# A shear to the peak of the stress for F1-1: Mg5Sn4O2F14

Its self-consistent runs, the preliminary ones and those for corrections included. Energies and band edges depend on the cutoff and k-points, and different programs and functionals share no zero. A gap that is reported also takes in k-points off these meshes
| Program | Functional | Cutoff (eV) | Cell | Å³/atom | k-points | Energy (eV) | Band edges on its mesh (eV) | Pressure (GPa) | Largest force (eV/Å) |
| --- | --- | --- | --- | --- | --- | --- | --- | --- | --- |
| Our DFT code | r2scan+rvv10 | 500 | Mg10Sn8O4F28 | 13.761 | 10 | −92550.53929 | 5.9992 8.3716 | 0.011 | 0.0086 |
| Our DFT code | r2scan+rvv10 | 500 | Mg10Sn8O4F28 | 13.761 | 36 | −92550.53942 | 6.0020 8.3715 | 0.011 | 0.0087 |
| Our DFT code | r2scan+rvv10 | 500 | Mg10Sn8O4F28 | 13.761 | 14 | −92550.53416 | 6.0057 8.3455 | 0.021 | 0.0009 |
| Our DFT code | r2scan+rvv10 | 500 | Mg10Sn8O4F28 | 13.899 | 14 | −92550.51356 | 5.8563 8.2507 | −0.493 | 0.0013 |
| Our DFT code | r2scan+rvv10 | 500 | Mg10Sn8O4F28 | 13.899 | 14 | −92550.51506 | 5.8662 8.2839 | −0.457 | 0.0024 |
| Our DFT code | r2scan+rvv10 | 500 | Mg10Sn8O4F28 | 13.899 | 14 | −92550.51757 | 5.8651 8.2052 | −0.396 | 0.0013 |
| Our DFT code | r2scan+rvv10 | 500 | Mg10Sn8O4F28 | 13.761 | 14 | −92550.52550 | 5.9966 8.3520 | −0.024 | 0.0012 |
| Our DFT code | r2scan+rvv10 | 500 | Mg10Sn8O4F28 | 13.761 | 14 | −92550.52634 | 6.0078 8.3442 | 0.033 | 0.0021 |
| Our DFT code | r2scan+rvv10 | 500 | Mg10Sn8O4F28 | 13.767 | 14 | −92550.53425 | 5.9993 8.3391 | −0.001 | 0.0014 |
| Our DFT code | r2scan+rvv10 | 500 | Mg10Sn8O4F28 | 13.786 | 14 | −92550.44730 | 6.0075 8.2545 | −0.054 | 0.0012 |
| Our DFT code | r2scan+rvv10 | 500 | Mg10Sn8O4F28 | 13.771 | 14 | −92550.44738 | 6.0236 8.2639 | −0.000 | 0.0029 |
| Our DFT code | r2scan+rvv10 | 500 | Mg10Sn8O4F28 | 13.776 | 14 | −92550.15065 | 6.0695 8.1954 | −0.035 | 0.0014 |
| Our DFT code | r2scan+rvv10 | 500 | Mg10Sn8O4F28 | 13.769 | 14 | −92550.14995 | 6.0787 8.2009 | −0.003 | 0.0015 |
| Our DFT code | r2scan+rvv10 | 500 | Mg10Sn8O4F28 | 13.767 | 14 | −92549.63656 | 6.1526 8.1533 | −0.031 | 0.0021 |
| Our DFT code | r2scan+rvv10 | 500 | Mg10Sn8O4F28 | 13.760 | 14 | −92549.63420 | 6.1617 8.1563 | −0.002 | 0.0017 |
| Our DFT code | r2scan+rvv10 | 500 | Mg10Sn8O4F28 | 13.751 | 14 | −92548.91925 | 6.2660 8.1017 | −0.038 | 0.0020 |
| Our DFT code | r2scan+rvv10 | 500 | Mg10Sn8O4F28 | 13.742 | 14 | −92548.91523 | 6.2781 8.1028 | 0.002 | 0.0005 |
| Our DFT code | r2scan+rvv10 | 500 | Mg10Sn8O4F28 | 13.723 | 14 | −92548.28139 | 6.5703 8.0207 | 0.385 | 0.0106 |
| Our DFT code | r2scan+rvv10 | 500 | Mg10Sn8O4F28 | 13.821 | 14 | −92548.33607 | 6.4553 7.9191 | 0.141 | 0.0105 |
| Our DFT code | r2scan+rvv10 | 500 | Mg10Sn8O4F28 | 13.875 | 14 | −92548.34707 | 6.3964 7.8939 | 0.012 | 0.0077 |
| Our DFT code | r2scan+rvv10 | 500 | Mg10Sn8O4F28 | 13.880 | 14 | −92548.34636 | 6.3923 7.8943 | −0.007 | 0.0060 |
| Our DFT code | r2scan+rvv10 | 500 | Mg10Sn8O4F28 | 13.751 | 14 | −92549.29689 | 6.2162 8.1331 | 0.010 | 0.0016 |
| Our DFT code | r2scan+rvv10 | 500 | Mg10Sn8O4F28 | 13.733 | 14 | −92548.56575 | 6.4927 8.1086 | 0.289 | 0.0103 |
| Our DFT code | r2scan+rvv10 | 500 | Mg10Sn8O4F28 | 13.807 | 14 | −92548.59826 | 6.4052 8.0318 | 0.054 | 0.0062 |
| Our DFT code | r2scan+rvv10 | 500 | Mg10Sn8O4F28 | 13.824 | 14 | −92548.60154 | 6.3847 8.0347 | 0.002 | 0.0070 |
| Our DFT code | r2scan+rvv10 | 500 | Mg10Sn8O4F28 | 13.746 | 14 | −92549.11086 | 6.2467 8.1170 | 0.012 | 0.0038 |
| Our DFT code | r2scan+rvv10 | 500 | Mg10Sn8O4F28 | 13.737 | 14 | −92548.73457 | 6.3815 7.9894 | 0.271 | 0.0057 |
| Our DFT code | r2scan+rvv10 | 500 | Mg10Sn8O4F28 | 13.806 | 14 | −92548.76206 | 6.3013 7.9436 | 0.052 | 0.0052 |
| Our DFT code | r2scan+rvv10 | 500 | Mg10Sn8O4F28 | 13.824 | 14 | −92548.76442 | 6.2833 7.9304 | −0.002 | 0.0066 |
